# Searches of neighbouring compositions: Cs5K5Rb6Tl5Au6Cl18F9

DFT here is VASP in r²SCAN+rVV10. “The potential” is a learned interatomic potential.

KRbTlF5, as DFT relaxed it:
P21/c; a 8.121, b 6.307, c 11.231, α 90.0, β 92.7, γ 90.0
K 4e 0.328 0.514 0.849
Rb 4e 0.187 0.010 0.680
Tl 2b 0.500 0.500 0.500
Tl 2a 0.000 0.000 0.000
F 4e 0.096 0.549 0.680
F 4e 0.418 0.800 0.559
F 4e 0.512 0.854 0.828
F 4e 0.076 0.693 0.949
F 4e 0.755 0.631 0.558
K has 7 F at 2.62–2.72 Å; Rb has 7 F at 2.72–3.21 Å (uncounted ones from 3.27); Tl has 6 F at 2.12–2.30 Å.

The relaxation of KRbTlF5 on the coarser k-mesh, printed by the script:
step   energy/eV  volume/Å³  force/(eV/Å)  pressure/GPa  cycles
   1  -445.59973    562.772        0.4256         1.492      11
   2  -445.59201    574.098        0.4281        -0.261      27
   3   -445.7054    567.659        0.0251        -0.114      14
   4  -445.70194    570.326        0.0212        -0.332      26
   5  -445.68716    575.349        0.0348        -0.721      19
   6  -445.69137     574.51        0.0093        -0.611      17

VASP's OSZICAR for KRbTlF5, on the final 4×3×2 k-mesh:
       N       E                     dE             d eps       ncg     rms          rms(c)
DAV:   1    -0.445786008453E+03   -0.44579E+03   -0.81333E+00  7232   0.224E+01    0.577E+01
DAV:   2    -0.445713241675E+03    0.72767E-01   -0.10231E+00  9072   0.873E+00    0.369E+01
DAV:   3    -0.445704891625E+03    0.83501E-02   -0.28588E-01  8960   0.364E+00    0.176E+01
DAV:   4    -0.445695040498E+03    0.98511E-02   -0.94898E-02  9224   0.206E+00    0.248E+00
DAV:   5    -0.445696650631E+03   -0.16101E-02   -0.17333E-02  9552   0.679E-01    0.274E+00
DAV:   6    -0.445696808263E+03   -0.15763E-03   -0.43740E-03  9576   0.525E-01    0.837E-01
DAV:   7    -0.445696812730E+03   -0.44673E-05   -0.11014E-03  8864   0.227E-01    0.978E-01
DAV:   8    -0.445696794673E+03    0.18057E-04   -0.41743E-04  9320   0.117E-01    0.112E-01
DAV:   9    -0.445696800189E+03   -0.55160E-05   -0.98463E-05  6384   0.574E-02    0.298E-02
DAV:  10    -0.445696801124E+03   -0.93510E-06   -0.34273E-05  4648   0.411E-02
   1 F= -.44569680E+03 E0= -.44569680E+03  d E =-.107964E-87

KTlF2, as DFT relaxed it:
C2/c; a 42.320, b 5.595, c 5.312, α 90.0, β 96.9, γ 90.0
K 8f 0.656 0.744 0.159
K 8f 0.719 0.248 0.220
Tl 8f 0.907 0.725 0.389
Tl 8f 0.969 0.273 0.485
F 8f 0.904 0.155 0.350
F 8f 0.530 0.654 0.471
F 8f 0.657 0.249 0.159
F 8f 0.719 0.748 0.220
K has 6 F at 2.60–2.82 Å; Tl has 4 F at 2.40–2.81 Å.

The relaxation of KTlF2 on the coarser k-mesh, printed by the script:
step   energy/eV  volume/Å³  force/(eV/Å)  pressure/GPa  cycles
   1  -608.20347    627.515        0.1599         0.033      15
   2  -608.19207    615.048        0.1477         0.654      11
   3  -608.22211     624.27        0.0104        -0.042      13

VASP's OSZICAR for KTlF2, on the final 5×4×1 k-mesh:
       N       E                     dE             d eps       ncg     rms          rms(c)
DAV:   1    -0.609397086013E+03   -0.60940E+03   -0.11447E+01  6980   0.296E+01    0.486E+00
DAV:   2    -0.608590908561E+03    0.80618E+00   -0.38031E+00  6836   0.137E+01    0.211E+00
DAV:   3    -0.608410615489E+03    0.18029E+00   -0.49703E-01  7228   0.416E+00    0.160E+00
DAV:   4    -0.608285518190E+03    0.12510E+00   -0.12764E-01  6972   0.297E+00    0.479E-01
DAV:   5    -0.608242312382E+03    0.43206E-01   -0.70840E-02  7340   0.301E+00    0.501E-01
DAV:   6    -0.608241414877E+03    0.89750E-03   -0.60100E-02  6516   0.175E+00    0.304E-01
DAV:   7    -0.608225525699E+03    0.15889E-01   -0.19323E-02  7212   0.220E+00    0.134E-01
DAV:   8    -0.608224727723E+03    0.79798E-03   -0.13232E-02  6756   0.643E-01    0.125E-01
DAV:   9    -0.608224718275E+03    0.94483E-05   -0.34300E-03  6828   0.409E-01    0.148E-01
DAV:  10    -0.608224136474E+03    0.58180E-03   -0.79299E-04  6812   0.262E-01    0.338E-02
DAV:  11    -0.608224002419E+03    0.13406E-03   -0.68181E-04  6476   0.153E-01    0.352E-02
DAV:  12    -0.608224010927E+03   -0.85077E-05   -0.33089E-04  5796   0.110E-01    0.170E-02
DAV:  13    -0.608224005395E+03    0.55316E-05   -0.33257E-05  3772   0.504E-02
   1 F= -.60822401E+03 E0= -.60822401E+03  d E =-.205337E-29

Cs2TlAuCl6, as DFT relaxed it:
P-1; a 7.504, b 13.240, c 13.256, α 109.2, β 92.9, γ 92.9
Cs 2i 0.458 0.145 0.904
Cs 2i 0.000 0.864 0.637
Cs 2i 0.457 0.404 0.645
Cs 2i 0.000 0.623 0.877
Tl 1e 0.500 0.500 0.000
Tl 2i 0.924 0.215 0.715
Tl 1f 0.500 0.000 0.500
Au 1g 0.000 0.500 0.500
Au 2i 0.500 0.758 0.742
Au 1a 0.000 0.000 0.000
Cl 2i 0.740 0.356 0.364
Cl 2i 0.229 0.101 0.600
Cl 2i 0.260 0.136 0.144
Cl 2i 0.723 0.377 0.878
Cl 2i 0.500 0.618 0.881
Cl 2i 0.985 0.409 0.621
Cl 2i 0.652 0.015 0.683
Cl 2i 0.985 0.121 0.909
Cl 2i 0.653 0.183 0.515
Cl 2i 0.298 0.351 0.365
Cl 2i 0.230 0.378 0.879
Cl 2i 0.702 0.136 0.149
Cs has 8 to 12 Cl at 3.33–3.99 Å (uncounted ones from 4.07); Tl has 6 or 7 Cl at 2.56–3.25 Å; Au has 4 Cl at 2.31–2.77 Å.

The relaxation of Cs2TlAuCl6 on the coarser k-mesh, printed by the script:
step   energy/eV  volume/Å³  force/(eV/Å)  pressure/GPa  cycles
   1  -813.56573   1235.289        0.3167         0.893      11
   2  -813.57843   1260.156        0.3163         0.509      12
   3  -813.66937   1253.651        0.0219         0.059      13
   4  -813.87048   1253.651        0.2456         0.012      10
   5  -813.86909    1228.74        0.2696         0.404      12
   6  -813.91137   1239.682        0.0875         0.087      13
   7  -813.91467   1238.671         0.025         0.078      11

VASP's OSZICAR for Cs2TlAuCl6, on the final 3×2×2 k-mesh:
       N       E                     dE             d eps       ncg     rms          rms(c)
DAV:   1    -0.813931392547E+03   -0.81393E+03   -0.94647E+00  5640   0.161E+01    0.109E+01
DAV:   2    -0.813923944381E+03    0.74482E-02   -0.60741E-01  6288   0.405E+00    0.661E+00
DAV:   3    -0.813913932336E+03    0.10012E-01   -0.13066E-01  6496   0.191E+00    0.114E+00
DAV:   4    -0.813916030654E+03   -0.20983E-02   -0.40805E-02  6400   0.797E-01    0.647E-01
DAV:   5    -0.813915063592E+03    0.96706E-03   -0.40089E-03  6616   0.295E-01    0.387E-01
DAV:   6    -0.813914756059E+03    0.30753E-03   -0.15498E-03  6272   0.154E-01    0.983E-02
DAV:   7    -0.813914712939E+03    0.43120E-04   -0.44717E-04  6208   0.104E-01    0.555E-02
DAV:   8    -0.813914686406E+03    0.26533E-04   -0.82434E-05  4864   0.387E-02    0.327E-02
DAV:   9    -0.813914664915E+03    0.21492E-04   -0.36362E-05  3704   0.335E-02    0.192E-02
DAV:  10    -0.813914669014E+03   -0.40994E-05   -0.58304E-05  4104   0.253E-02
   1 F= -.81391467E+03 E0= -.81391467E+03  d E =-.183808E-16

CsAuCl2, as DFT relaxed it:
C2/c; a 7.923, b 11.541, c 5.942, α 90.0, β 109.7, γ 90.0
Cs 4e 0.500 0.156 0.750
Au 4a 0.000 0.000 0.000
Cl 8f 0.257 0.111 0.144
Cs has 8 Cl at 3.50–3.57 Å; Au has 2 Cl at 2.31 Å.

The relaxation of CsAuCl2 on the coarser k-mesh, printed by the script:
step   energy/eV  volume/Å³  force/(eV/Å)  pressure/GPa  cycles
   1  -185.20004    254.816        0.1671         0.442      10
   2  -185.19688    259.942        0.1617         0.097      12
   3  -185.20869    255.771        0.0117          0.03      11

VASP's OSZICAR for CsAuCl2, on the final 4×4×4 k-mesh:
       N       E                     dE             d eps       ncg     rms          rms(c)
DAV:   1    -0.185227952634E+03   -0.18523E+03   -0.22866E+00  3768   0.106E+01    0.451E+00
DAV:   2    -0.185208505417E+03    0.19447E-01   -0.15001E-01  4728   0.604E+00    0.385E+00
DAV:   3    -0.185210383298E+03   -0.18779E-02   -0.59651E-02  5032   0.247E+00    0.178E+00
DAV:   4    -0.185209698289E+03    0.68501E-03   -0.15576E-02  4608   0.212E+00    0.212E-01
DAV:   5    -0.185209654072E+03    0.44217E-04   -0.20140E-03  4728   0.468E-01    0.141E-01
DAV:   6    -0.185209556969E+03    0.97103E-04   -0.49999E-04  5064   0.377E-01    0.612E-02
DAV:   7    -0.185209577423E+03   -0.20454E-04   -0.96083E-05  3480   0.478E-02    0.249E-02
DAV:   8    -0.185209581919E+03   -0.44967E-05   -0.52159E-06  2680   0.413E-02    0.993E-03
DAV:   9    -0.185209580373E+03    0.15459E-05   -0.18857E-06  2088   0.338E-02
   1 F= -.18520958E+03 E0= -.18520958E+03  d E =-.419083E-94

Rb2TlF5, as DFT relaxed it:
Pnma; a 10.978, b 7.430, c 6.741, α 90.0, β 90.0, γ 90.0
Rb 8d 0.169 0.505 0.447
Tl 4c 0.498 0.250 0.441
F 4c 0.485 0.250 0.119
F 8d 0.433 0.959 0.343
F 4c 0.188 0.250 0.146
F 4c 0.333 0.250 0.610
Rb has 9 F at 2.74–3.25 Å; Tl has 7 F at 2.14–2.37 Å.

The relaxation of Rb2TlF5 on the coarser k-mesh, printed by the script:
step   energy/eV  volume/Å³  force/(eV/Å)  pressure/GPa  cycles
   1  -477.00023    559.459        0.0551        -0.691      12
   2  -477.02095    548.341         0.049         0.137      17
   3   -477.0275    549.807        0.0113        -0.008      17

VASP's OSZICAR for Rb2TlF5, on the final 4×3×2 k-mesh:
       N       E                     dE             d eps       ncg     rms          rms(c)
DAV:   1    -0.477021544655E+03   -0.47702E+03   -0.53925E+00  5784   0.165E+01    0.114E+01
DAV:   2    -0.477030926554E+03   -0.93819E-02   -0.51571E-01  8120   0.451E+00    0.119E+01
DAV:   3    -0.477075551472E+03   -0.44625E-01   -0.13495E-01  7744   0.240E+00    0.237E+01
DAV:   4    -0.477033603420E+03    0.41948E-01   -0.21709E-01  7336   0.337E+00    0.223E+00
DAV:   5    -0.477035743338E+03   -0.21399E-02   -0.20503E-02  7336   0.840E-01    0.219E+00
DAV:   6    -0.477036525539E+03   -0.78220E-03   -0.62401E-03  8200   0.478E-01    0.964E-01
DAV:   7    -0.477036281129E+03    0.24441E-03   -0.17783E-03  8216   0.304E-01    0.177E-01
DAV:   8    -0.477036285587E+03   -0.44585E-05   -0.40274E-04  7400   0.967E-02    0.236E-01
DAV:   9    -0.477036296007E+03   -0.10419E-04   -0.90528E-05  5584   0.565E-02    0.111E-01
DAV:  10    -0.477036287088E+03    0.89182E-05   -0.18789E-05  3672   0.327E-02
   1 F= -.47703629E+03 E0= -.47703629E+03  d E =-.113126E-35

K2TlF5, as DFT relaxed it:
Pnma; a 10.453, b 7.249, c 6.474, α 90.0, β 90.0, γ 90.0
K 8d 0.169 0.506 0.450
Tl 4c 0.497 0.250 0.434
F 4c 0.489 0.250 0.097
F 8d 0.426 0.960 0.338
F 4c 0.197 0.250 0.157
F 4c 0.327 0.250 0.621
K has 8 F at 2.61–2.79 Å; Tl has 7 F at 2.14–2.31 Å.

The relaxation of K2TlF5 on the coarser k-mesh, printed by the script:
step   energy/eV  volume/Å³  force/(eV/Å)  pressure/GPa  cycles
   1  -416.09399    502.843        0.0588        -0.944       9
   2  -416.13079    492.848        0.0561        -0.118      13
   3  -416.13821    490.554        0.0061         0.061      10

VASP's OSZICAR for K2TlF5, on the final 4×3×3 k-mesh:
       N       E                     dE             d eps       ncg     rms          rms(c)
DAV:   1    -0.416140121770E+03   -0.41614E+03   -0.57184E+00  5648   0.185E+01    0.209E+00
DAV:   2    -0.416133007793E+03    0.71140E-02   -0.47162E-01  6248   0.641E+00    0.161E+00
DAV:   3    -0.416140609778E+03   -0.76020E-02   -0.91302E-02  6992   0.138E+00    0.968E-01
DAV:   4    -0.416140750236E+03   -0.14046E-03   -0.13750E-02  7440   0.716E-01    0.278E-01
DAV:   5    -0.416140667697E+03    0.82539E-04   -0.17098E-03  6888   0.392E-01    0.133E-01
DAV:   6    -0.416140710275E+03   -0.42577E-04   -0.10740E-03  7352   0.199E-01    0.112E-01
DAV:   7    -0.416140695018E+03    0.15257E-04   -0.21912E-04  6368   0.138E-01    0.229E-02
DAV:   8    -0.416140690069E+03    0.49487E-05   -0.10764E-05  3416   0.352E-02
   1 F= -.41614069E+03 E0= -.41614069E+03  d E =-.162581E-26

TlF, as DFT relaxed it:
Pbcm; a 6.059, b 5.404, c 5.029, α 90.0, β 90.0, γ 90.0
Tl 4d 0.261 0.513 0.250
F 4d 0.863 0.569 0.250
Tl has 4 F at 2.43–2.66 Å.

The relaxation of TlF on the coarser k-mesh, printed by the script:
step   energy/eV  volume/Å³  force/(eV/Å)  pressure/GPa  cycles
   1  -236.75208    172.669        0.0227        -0.861       9
   2  -236.76683    169.235        0.0194        -0.576      11
   3  -236.77516    162.963        0.0171         0.175      11
   4  -236.77628    164.659        0.0065        -0.056      12

VASP's OSZICAR for TlF, on the final 5×4×4 k-mesh:
       N       E                     dE             d eps       ncg     rms          rms(c)
DAV:   1    -0.236837207779E+03   -0.23684E+03   -0.23156E+00  3904   0.238E+01    0.197E+00
DAV:   2    -0.236774208598E+03    0.62999E-01   -0.27816E-01  5304   0.897E+00    0.454E-01
DAV:   3    -0.236774934192E+03   -0.72559E-03   -0.39490E-02  4758   0.188E+00    0.255E-01
DAV:   4    -0.236775097362E+03   -0.16317E-03   -0.39987E-03  5600   0.638E-01    0.144E-01
DAV:   5    -0.236775024468E+03    0.72894E-04   -0.12323E-03  5256   0.514E-01    0.453E-02
DAV:   6    -0.236774966104E+03    0.58364E-04   -0.14307E-04  5064   0.178E-01    0.131E-02
DAV:   7    -0.236774974715E+03   -0.86111E-05   -0.32934E-05  4552   0.559E-02    0.639E-03
DAV:   8    -0.236774978040E+03   -0.33252E-05   -0.27095E-06  1880   0.361E-02    0.130E-03
DAV:   9    -0.236774977536E+03    0.50457E-06   -0.12300E-06  1832   0.154E-02
   1 F= -.23677498E+03 E0= -.23677498E+03  d E =-.296886-105

Cs11Tl6Cl29, as DFT relaxed it:
C2/m; a 42.422, b 7.439, c 9.175, α 90.0, β 90.6, γ 90.0
Cs 2a 0.000 0.000 0.000
Cs 4i 0.181 0.500 0.451
Cs 4i 0.217 0.000 0.808
Cs 4i 0.097 0.000 0.339
Cs 4i 0.146 0.500 0.984
Cs 4i 0.049 0.500 0.662
Tl 4i 0.228 0.000 0.300
Tl 4i 0.103 0.000 0.810
Tl 4i 0.051 0.500 0.182
Cl 4i 0.178 0.000 0.449
Cl 8j 0.474 0.753 0.670
Cl 4i 0.144 0.000 0.006
Cl 8j 0.211 0.739 0.138
Cl 8j 0.073 0.743 0.999
Cl 8j 0.125 0.738 0.666
Cl 4i 0.216 0.500 0.789
Cl 2b 0.000 0.500 0.000
Cl 4i 0.104 0.500 0.319
Cl 4i 0.051 0.000 0.681
Cl 4f 0.250 0.750 0.500
Cs has 10 to 12 Cl at 3.43–3.93 Å; Tl has 6 Cl at 2.48–2.89 Å.

The relaxation of Cs11Tl6Cl29 on the coarser k-mesh, printed by the script:
step   energy/eV  volume/Å³  force/(eV/Å)  pressure/GPa  cycles
   1   -848.3919   1527.605        0.2069        -0.588      14
   2  -848.51465   1497.251        0.2063        -0.313      12
   3  -848.63175   1471.063        0.1122        -0.118      10
   4  -848.66695   1447.619        0.0203         0.093      11

VASP's OSZICAR for Cs11Tl6Cl29, on the final 3×3×1 k-mesh:
       N       E                     dE             d eps       ncg     rms          rms(c)
DAV:   1    -0.848703937003E+03   -0.84870E+03   -0.91612E+00  3488   0.112E+01    0.564E+00
DAV:   2    -0.848710044749E+03   -0.61077E-02   -0.60417E-01  4112   0.322E+00    0.435E+00
DAV:   3    -0.848710254009E+03   -0.20926E-03   -0.41223E-02  4360   0.747E-01    0.274E+00
DAV:   4    -0.848711526820E+03   -0.12728E-02   -0.17804E-02  3688   0.461E-01    0.284E-01
DAV:   5    -0.848712080253E+03   -0.55343E-03   -0.49963E-03  3888   0.213E-01    0.150E-01
DAV:   6    -0.848712074778E+03    0.54753E-05   -0.21308E-04  3840   0.505E-02    0.147E-01
DAV:   7    -0.848712051288E+03    0.23489E-04   -0.81371E-06  1960   0.180E-02    0.130E-01
DAV:   8    -0.848712066467E+03   -0.15178E-04   -0.10389E-03  3688   0.873E-02    0.106E-01
DAV:   9    -0.848712064079E+03    0.23878E-05   -0.91101E-05  2912   0.265E-02
   1 F= -.84871206E+03 E0= -.84871206E+03  d E =-.296182E-18

Cs3Tl2Cl9, as DFT relaxed it:
R-3c; a 12.765, b 12.765, c 18.075, α 90.0, β 90.0, γ 120.0
Cs 18e 0.005 0.333 0.083
Tl 12c 0.333 0.667 0.314
Cl 18e 0.175 0.667 0.417
Cl 36f 0.159 0.488 0.253
Cs has 12 Cl at 3.61–3.75 Å; Tl has 6 Cl at 2.51–2.74 Å.

The relaxation of Cs3Tl2Cl9 on the coarser k-mesh, printed by the script:
step   energy/eV  volume/Å³  force/(eV/Å)  pressure/GPa  cycles
   1  -516.74628    889.144        0.0646        -0.651       8
   2  -516.80706    871.474        0.0625        -0.372      10
   3  -516.84088    850.225        0.0131         0.025      10

VASP's OSZICAR for Cs3Tl2Cl9, on the final 3×3×3 k-mesh:
       N       E                     dE             d eps       ncg     rms          rms(c)
DAV:   1    -0.516848271857E+03   -0.51685E+03   -0.55904E+00  2760   0.115E+01    0.423E+00
DAV:   2    -0.516839873991E+03    0.83979E-02   -0.30317E-01  3184   0.287E+00    0.323E+00
DAV:   3    -0.516840245117E+03   -0.37113E-03   -0.29263E-02  2888   0.701E-01    0.170E+00
DAV:   4    -0.516841867465E+03   -0.16223E-02   -0.78871E-03  2616   0.363E-01    0.179E-01
DAV:   5    -0.516841950872E+03   -0.83407E-04   -0.75188E-04  3088   0.141E-01    0.781E-02
DAV:   6    -0.516841974265E+03   -0.23393E-04   -0.18847E-04  2928   0.469E-02    0.252E-02
DAV:   7    -0.516841972116E+03    0.21487E-05   -0.44434E-05  2168   0.241E-02
   1 F= -.51684197E+03 E0= -.51684197E+03  d E =-.109783-123

CsAuCl4, as DFT relaxed it:
C2/c; a 12.750, b 6.098, c 9.770, α 90.0, β 104.2, γ 90.0
Cs 4e 0.000 0.712 0.250
Au 4d 0.750 0.250 0.000
Cl 8f 0.566 0.286 0.928
Cl 8f 0.728 0.958 0.141
Cs has 10 Cl at 3.48–3.68 Å; Au has 4 Cl at 2.29–2.31 Å.

The relaxation of CsAuCl4 on the coarser k-mesh, printed by the script:
step   energy/eV  volume/Å³  force/(eV/Å)  pressure/GPa  cycles
   1  -211.51285    390.487        0.0996        -0.744      12
   2  -211.54013    382.729         0.097        -0.555      11
   3  -211.56687    365.905        0.0507          0.05      11
   4  -211.56945     368.18        0.0066         0.064      10

VASP's OSZICAR for CsAuCl4, on the final 4×4×3 k-mesh:
       N       E                     dE             d eps       ncg     rms          rms(c)
DAV:   1    -0.211618400498E+03   -0.21162E+03   -0.34122E+00  3350   0.941E+00    0.509E+00
DAV:   2    -0.211563994223E+03    0.54406E-01   -0.25005E-01  4632   0.876E+00    0.511E+00
DAV:   3    -0.211568704675E+03   -0.47105E-02   -0.70183E-02  4100   0.122E+00    0.378E+00
DAV:   4    -0.211577513055E+03   -0.88084E-02   -0.37355E-02  4560   0.357E+00    0.665E-01
DAV:   5    -0.211569498250E+03    0.80148E-02   -0.11575E-02  4232   0.221E+00    0.204E-01
DAV:   6    -0.211569437150E+03    0.61100E-04   -0.70247E-03  5024   0.608E-01    0.770E-02
DAV:   7    -0.211569510424E+03   -0.73274E-04   -0.28754E-04  3992   0.118E-01    0.479E-02
DAV:   8    -0.211569501719E+03    0.87048E-05   -0.50326E-05  3864   0.141E-01    0.174E-02
DAV:   9    -0.211569501115E+03    0.60395E-06   -0.13798E-05  2528   0.431E-02
   1 F= -.21156950E+03 E0= -.21156950E+03  d E =-.407515E-13

CsAuCl3, as DFT relaxed it:
I4/mmm; a 7.339, b 7.339, c 10.801, α 90.0, β 90.0, γ 90.0
Cs 4d 0.500 0.000 0.750
Au 2b 0.500 0.500 0.000
Au 2a 0.000 0.000 0.000
Cl 4e 0.500 0.500 0.786
Cl 8h 0.226 0.774 0.000
Cs has 12 Cl at 3.69–3.75 Å; Au has 2 or 4 Cl at 2.31–2.34 Å.

The relaxation of CsAuCl3 on the coarser k-mesh, printed by the script:
step   energy/eV  volume/Å³  force/(eV/Å)  pressure/GPa  cycles
   1  -198.83579    301.962        0.1502        -0.856       9
   2  -198.85351    295.963        0.1515        -0.517      11
   3   -198.8628    290.887        0.0034         0.088      10

VASP's OSZICAR for CsAuCl3, on the final 4×4×4 k-mesh:
       N       E                     dE             d eps       ncg     rms          rms(c)
DAV:   1    -0.198891229057E+03   -0.19889E+03   -0.28377E+00  2448   0.102E+01    0.529E+00
DAV:   2    -0.198861347313E+03    0.29882E-01   -0.16453E-01  2904   0.683E+00    0.437E+00
DAV:   3    -0.198867987629E+03   -0.66403E-02   -0.96113E-02  3152   0.283E+00    0.169E+00
DAV:   4    -0.198865418458E+03    0.25692E-02   -0.28867E-02  2944   0.300E+00    0.314E-01
DAV:   5    -0.198865217534E+03    0.20092E-03   -0.48603E-03  2752   0.834E-01    0.132E-01
DAV:   6    -0.198865154540E+03    0.62995E-04   -0.10891E-03  3200   0.502E-01    0.514E-02
DAV:   7    -0.198865170069E+03   -0.15529E-04   -0.15896E-04  2696   0.858E-02    0.272E-02
DAV:   8    -0.198865170016E+03    0.52081E-07   -0.28517E-06  1456   0.404E-02
   1 F= -.19886517E+03 E0= -.19886517E+03  d E =-.513139E-17

CsCl, as DFT relaxed it:
Pm-3m; a 4.085, b 4.085, c 4.085, α 90.0, β 90.0, γ 90.0
Cs 1a 0.000 0.000 0.000
Cl 1b 0.500 0.500 0.500
Cs has 8 Cl at 3.54 Å.

The relaxation of CsCl on the coarser k-mesh, printed by the script:
step  energy/eV  volume/Å³  force/(eV/Å)  pressure/GPa  cycles
   1  -36.63282     71.138             0        -0.738       6
   2  -36.63814     69.725             0        -0.378      11
   3  -36.64001     68.144             0         0.084      11

VASP's OSZICAR for CsCl, on the final 6×6×6 k-mesh:
       N       E                     dE             d eps       ncg     rms          rms(c)
DAV:   1    -0.366392845133E+02   -0.36639E+02   -0.39684E-01  1312   0.259E+00    0.147E+00
DAV:   2    -0.366399583766E+02   -0.67386E-03   -0.67463E-03  1824   0.420E-01    0.980E-01
DAV:   3    -0.366402564879E+02   -0.29811E-03   -0.11122E-03  1552   0.120E-01    0.171E-01
DAV:   4    -0.366402760508E+02   -0.19563E-04   -0.61549E-05  1472   0.338E-02    0.844E-02
DAV:   5    -0.366402853504E+02   -0.92996E-05   -0.81072E-06  1776   0.110E-02    0.195E-02
DAV:   6    -0.366402859172E+02   -0.56683E-06   -0.98026E-07  1504   0.319E-03
   1 F= -.36640286E+02 E0= -.36640286E+02  d E =-.365901E-19

Rb3TlF6, as DFT relaxed it:
P21/c; a 11.195, b 6.644, c 10.713, α 90.0, β 107.6, γ 90.0
Rb 4e 0.304 0.449 0.259
Rb 4e 0.327 0.946 0.114
Rb 4e 0.100 0.983 0.366
Tl 2a 0.000 0.500 0.500
Tl 2d 0.500 0.500 0.000
F 4e 0.122 0.198 0.142
F 4e 0.345 0.308 0.004
F 4e 0.882 0.996 0.125
F 4e 0.502 0.645 0.185
F 4e 0.352 0.796 0.397
F 4e 0.106 0.764 0.603
Rb has 8 or 10 F at 2.64–3.41 Å; Tl has 6 F at 2.14–2.22 Å.

The relaxation of Rb3TlF6 on the coarser k-mesh, printed by the script:
step   energy/eV  volume/Å³  force/(eV/Å)  pressure/GPa  cycles
   1  -575.59528     777.31         0.044        -0.618      13
   2  -575.63445    761.858        0.0395        -0.001      24
   3   -575.6438    759.518        0.0335        -0.055      24

VASP's OSZICAR for Rb3TlF6, on the final 4×3×2 k-mesh:
       N       E                     dE             d eps       ncg     rms          rms(c)
DAV:   1    -0.575611979786E+03   -0.57561E+03   -0.65580E+00  7108   0.159E+01    0.110E+01
DAV:   2    -0.575637501255E+03   -0.25521E-01   -0.67834E-01 10160   0.349E+00    0.995E+00
DAV:   3    -0.575661119921E+03   -0.23619E-01   -0.28896E-01  9032   0.275E+00    0.418E+00
DAV:   4    -0.575644711849E+03    0.16408E-01   -0.12315E-01  8776   0.187E+00    0.163E+00
DAV:   5    -0.575646074664E+03   -0.13628E-02   -0.14125E-02 10080   0.463E-01    0.163E+00
DAV:   6    -0.575646152850E+03   -0.78186E-04   -0.30516E-03  9704   0.263E-01    0.485E-01
DAV:   7    -0.575646163288E+03   -0.10438E-04   -0.55538E-04  9840   0.119E-01    0.283E-01
DAV:   8    -0.575646142447E+03    0.20841E-04   -0.17567E-04  8152   0.673E-02    0.549E-02
DAV:   9    -0.575646162039E+03   -0.19591E-04   -0.24347E-05  4480   0.325E-02    0.716E-02
DAV:  10    -0.575646155582E+03    0.64571E-05   -0.12906E-05  4328   0.257E-02
   1 F= -.57564616E+03 E0= -.57564616E+03  d E =-.218542E-26

RbTlF4, as DFT relaxed it:
Pca21; a 8.243, b 6.149, c 8.408, α 90.0, β 90.0, γ 90.0
Rb 4a 0.689 0.481 0.237
Tl 4a 0.500 0.000 0.987
F 4a 0.750 0.147 0.987
F 4a 0.527 0.886 0.237
F 4a 0.421 0.305 0.053
F 4a 0.580 0.697 0.919
Rb has 9 F at 2.78–3.11 Å; Tl has 6 F at 2.06–2.25 Å.

The relaxation of RbTlF4 on the coarser k-mesh, printed by the script:
step   energy/eV  volume/Å³  force/(eV/Å)  pressure/GPa  cycles
   1  -376.82081    433.951        0.3066         0.151       9
   2  -376.84543    425.326        0.3165         0.874      15
   3  -376.90231    423.794        0.0733         0.056      18
   4  -376.91765    426.145        0.0303        -0.087      16
   5  -376.92044     426.14        0.0185        -0.022      19

VASP's OSZICAR for RbTlF4, on the final 4×3×3 k-mesh:
       N       E                     dE             d eps       ncg     rms          rms(c)
DAV:   1    -0.376982822410E+03   -0.37698E+03   -0.61955E+00  4880   0.232E+01    0.378E+01
DAV:   2    -0.376926856974E+03    0.55965E-01   -0.64800E-01  6120   0.811E+00    0.273E+01
DAV:   3    -0.376942921299E+03   -0.16064E-01   -0.31905E-01  5664   0.284E+00    0.319E+01
DAV:   4    -0.376917704907E+03    0.25216E-01   -0.16870E-01  5744   0.187E+00    0.100E+00
DAV:   5    -0.376922215222E+03   -0.45103E-02   -0.44399E-02  6168   0.561E-01    0.569E+00
DAV:   6    -0.376922192660E+03    0.22562E-04   -0.59786E-03  5752   0.331E-01    0.877E-01
DAV:   7    -0.376922348453E+03   -0.15579E-03   -0.17823E-03  6112   0.157E-01    0.233E+00
DAV:   8    -0.376922209428E+03    0.13902E-03   -0.27465E-04  5064   0.812E-02    0.129E+00
DAV:   9    -0.376922192602E+03    0.16827E-04   -0.23663E-04  3616   0.382E-02    0.232E-01
DAV:  10    -0.376922195956E+03   -0.33545E-05   -0.22958E-05  2896   0.274E-02
   1 F= -.37692220E+03 E0= -.37692220E+03  d E =-.561712E-26

The lowest states of the two searches for CsAuCl2, in the potential:
group   atoms  Å³/atom  meV/atom
C2/c        8    31.85       0.0
C2/c        8    31.84       0.0
C2221      16    32.35       0.1
C2221      16    32.35       0.1
P1         32    32.34       0.5
P-1        16    32.33       1.0
P-1        16    32.32       1.0
I4/mcm      8    32.46       1.7
I4/mcm      8    32.45       1.7
P4/mbm      8    32.62       2.8
P4/mbm      8    32.61       2.8
C2/c       16    31.75       3.9

The lowest of them:
C2/c; a 7.808, b 11.516, c 5.997, α 90.0, β 109.1, γ 90.0
Cs 4e 0.500 0.153 0.750
Au 4a 0.000 0.000 0.000
Cl 8f 0.255 0.112 0.149
Cs has 8 Cl at 3.52–3.55 Å; Au has 2 Cl at 2.29 Å.

The lowest states of the two searches for RbAuCl2, in the potential:
group  atoms  Å³/atom  meV/atom
C2        16    29.19       0.0
P1        16    29.16       0.3
P21       16    29.13       0.4
P-1       16    29.15       1.5
Pca21     16    31.25       7.9
Pca21     16    31.27       7.9
Pa-3      16    31.30       7.9
Pa-3      16    31.32       7.9
P1        16    31.19       7.9
P1        16    31.05       7.9
I-42m      8    28.99       9.6
I-42m      8    29.02       9.6

The lowest of them:
C2; a 10.621, b 7.897, c 11.137, α 90.0, β 90.1, γ 90.0
Rb 4c 0.214 0.975 0.264
Rb 2a 0.500 0.069 0.000
Rb 2b 0.500 0.926 0.500
Au 4c 0.099 0.077 0.888
Au 4c 0.880 0.929 0.370
Cl 4c 0.479 0.204 0.284
Cl 4c 0.776 0.143 0.465
Cl 4c 0.493 0.783 0.786
Cl 4c 0.214 0.874 0.985
Rb has 7 or 8 Cl at 3.21–3.51 Å; Au has 2 Cl at 2.28–2.29 Å.

The lowest states of the two searches for KAuCl2, in the potential:
group  atoms  Å³/atom  meV/atom
Pa-3      16    28.09       0.0
Pa-3      16    28.10       0.0
Pbca      32    28.33       2.7
Pc        32    29.05       5.6
Pbcn      16    29.86       5.8
Pbcn      16    29.87       5.8
Pc        32    29.79       5.8
Pna21     32    29.76       5.8
P21/c     16    27.39       8.1
P21/c     16    27.38       8.1
P21/c     32    29.50       8.4
P21/c     16    29.54       8.4

The lowest of them:
Pa-3; a 7.660, b 7.660, c 7.660, α 90.0, β 90.0, γ 90.0
K 4a 0.500 0.000 0.500
Au 4b 0.000 0.500 0.000
Cl 8c 0.329 0.329 0.329
K has 6 Cl at 3.13 Å; Au has 2 Cl at 2.27 Å.

The lowest states of the two searches for TlAuCl2, in the potential:
group  atoms  Å³/atom  meV/atom
P21       16    27.07       0.0
C2        16    27.34       2.5
P21/c     16    27.39       6.8
P-1       16    26.35       8.4
P-1       16    26.36       8.4
Pnma      16    27.12       8.7
Pnma      16    27.11       8.7
P21/c     16    27.20       8.8
P21/c     16    27.20       8.8
C2        16    27.03      10.5
P-1       32    27.19      10.5
P-1       16    26.73      11.6

The lowest of them:
P21; a 6.201, b 10.888, c 6.523, α 90.0, β 100.5, γ 90.0
Tl 2a 0.083 0.688 0.054
Tl 2a 0.778 0.443 0.358
Au 2a 0.543 0.059 0.304
Au 2a 0.666 0.803 0.513
Cl 2a 0.867 0.150 0.446
Cl 2a 0.743 0.903 0.825
Cl 2a 0.778 0.471 0.851
Cl 2a 0.393 0.199 0.796
Tl has 7 or 8 Cl at 3.09–3.42 Å; Au has 2 Cl at 2.28 Å.

The lowest states of the two searches for CsTlAuCl2F, in the potential:
group  atoms  Å³/atom  meV/atom
P-1       12    28.28       0.0
C2/m      12    28.23       0.0
P-1       12    28.35       0.0
Ama2      12    28.67       6.8
P-1       24    28.64      10.5
P1        24    28.01      10.8
P1        24    28.24      11.0
P-1       48    29.09      15.9
P-1       12    29.66      16.9
P-1       12    29.89      17.0
P-1       12    30.06      17.1
P-1       12    30.15      17.1

The lowest of them:
P-1; a 6.136, b 6.672, c 9.652, α 76.3, β 72.6, γ 65.2
Cs 2i 0.642 0.439 0.251
Tl 2i 0.112 0.188 0.573
Au 1a 0.000 0.000 0.000
Au 1d 0.500 0.000 0.000
Cl 2i 0.370 0.033 0.245
Cl 2i 0.889 0.356 0.882
F 2i 0.229 0.504 0.501
Cs has 7 Cl/F at 2.88–3.75 Å; Tl has 4 Cl/F at 2.39–3.29 Å; Au has 2 Cl at 2.29 Å.

The lowest states of the two searches for CsKTlAuCl2F2, in the potential:
group  atoms  Å³/atom  meV/atom
Cc        32    26.34       0.0
P1        32    26.63       0.6
Pm         8    26.92       0.7
Cm         8    25.90       1.7
P1         8    25.91       1.7
P1        16    26.69       2.0
P1        32    26.69       2.0
P1         8    27.08       2.6
P1        16    25.95       3.3
P1        16    26.71       3.5
P1        24    25.94       3.7
P2/m      16    25.92       3.7

The lowest of them:
P1; a 3.957, b 14.773, c 14.893, α 102.2, β 97.6, γ 90.0
Cs 0.934 0.277 0.959
Cs 0.214 0.976 0.457
Cs 0.961 0.777 0.959
Cs 0.179 0.476 0.457
K 0.711 0.257 0.578
K 0.026 0.032 0.095
K 0.800 0.757 0.577
K 0.006 0.532 0.095
Tl 0.425 0.994 0.865
Tl 0.171 0.723 0.347
Tl 0.377 0.494 0.864
Tl 0.111 0.222 0.347
Au 0.077 0.110 0.708
Au 0.577 0.860 0.204
Au 0.567 0.610 0.708
Au 0.563 0.360 0.204
Cl 0.321 0.254 0.757
Cl 0.806 0.970 0.651
Cl 0.611 0.013 0.270
Cl 0.538 0.708 0.129
Cl 0.370 0.754 0.756
Cl 0.781 0.470 0.650
Cl 0.595 0.514 0.270
Cl 0.528 0.208 0.130
F 0.956 0.081 0.940
F 0.170 0.173 0.491
F 0.705 0.821 0.426
F 0.486 0.931 0.008
F 0.920 0.581 0.939
F 0.254 0.672 0.490
F 0.657 0.321 0.426
F 0.459 0.431 0.008
Cs has 7 Cl/F at 2.84–3.57 Å; K has 6 or 7 Cl/F at 2.53–3.36 Å; Tl has 3 or 4 Cl/F at 2.39–3.56 Å (uncounted ones from 3.56); Au has 2 Cl at 2.27–2.28 Å.

The lowest states of the two searches for CsRbTlAuCl3F, in the potential:
group  atoms  Å³/atom  meV/atom
P1         8    30.14       0.0
P1         8    30.13       0.0
P1        24    30.13       0.0
P1        24    30.13       0.0
Pc        16    30.15       0.0
P1        32    30.13       0.7
P1        32    30.14       1.1
P1        32    30.17       1.2
P1         8    30.08       2.0
P1         8    30.08       2.0
P1        16    30.61       3.2
P1        24    30.03       5.9

The lowest of them:
P1; a 4.275, b 7.737, c 7.884, α 74.1, β 89.8, γ 74.6
Cs 0.344 0.992 0.266
Rb 0.108 0.464 0.599
Tl 0.071 0.552 0.091
Au 0.618 0.974 0.802
Cl 0.674 0.335 0.345
Cl 0.738 0.203 0.896
Cl 0.472 0.748 0.714
F 0.974 0.732 0.287
Cs has 7 Cl/F at 2.84–3.62 Å; Rb has 7 Cl/F at 2.70–3.37 Å; Tl has 3 Cl/F at 2.32–3.06 Å; Au has 2 Cl at 2.27 Å.

The lowest states of the two searches for KTlF2, in the potential:
group  atoms  Å³/atom  meV/atom
C2/c      32    19.61       0.0
P2/c      32    19.61       0.0
Ima2      32    19.87       0.6
Pma2      32    19.87       0.6
P1        48    19.79       1.7
Aem2      48    19.84       2.8
P1        32    19.68       3.7
P1        32    19.68       4.6
P1        32    19.74       5.6
P1        32    19.71       6.0
P1        32    19.72       6.4
P1        48    19.93       7.5

The lowest of them:
C2/c; a 42.435, b 5.599, c 5.321, α 90.0, β 96.9, γ 90.0
K 8f 0.657 0.744 0.161
K 8f 0.719 0.248 0.221
Tl 8f 0.907 0.728 0.391
Tl 8f 0.969 0.271 0.482
F 8f 0.904 0.154 0.349
F 8f 0.530 0.651 0.467
F 8f 0.657 0.247 0.160
F 8f 0.719 0.748 0.221
K has 6 F at 2.61–2.82 Å; Tl has 4 F at 2.38–2.84 Å.

The lowest states of the two searches for Rb2TlF5, in the potential:
group    atoms  Å³/atom  meV/atom
Pnma        32    17.01       0.0
Pnma        32    17.00       0.0
Cmc21       32    17.03       1.2
C2/m        16    18.01       1.4
C2/m        16    18.01       1.4
C2/c        32    18.02       1.4
Pnma        32    17.05       2.4
Pnma        32    17.05       2.4
P212121     32    18.18       8.5
P212121     32    18.19       8.5
P212121     32    18.07       8.6
Pnma        32    18.06       8.7

The lowest of them:
Pnma; a 10.985, b 7.387, c 6.707, α 90.0, β 90.0, γ 90.0
Rb 8d 0.331 0.004 0.549
Tl 4c 0.499 0.250 0.057
F 8d 0.932 0.959 0.347
F 4c 0.664 0.750 0.109
F 4c 0.314 0.750 0.854
F 4c 0.984 0.250 0.125
Rb has 8 F at 2.73–2.99 Å; Tl has 7 F at 2.11–2.36 Å.

The lowest states of the two searches for KRbTlF5, in the potential:
group  atoms  Å³/atom  meV/atom
P21/c     32    17.59       0.0
P-1       16    17.81       2.7
P-1       16    17.83       2.7
C2/m      16    19.18       3.3
C2        16    17.36       3.3
C2        16    17.36       3.3
P1        32    17.34       3.8
P1        32    16.93       3.9
P1        32    17.86       4.4
P1        32    17.85       4.6
C2        16    17.84       4.8
P1        32    17.87       5.3

The lowest of them:
P-1; a 6.282, b 8.043, c 11.153, α 87.2, β 89.9, γ 90.0
K 2i 0.012 0.673 0.850
K 2i 0.512 0.327 0.650
Rb 2i 0.504 0.814 0.681
Rb 2i 0.005 0.186 0.820
Tl 1g 0.000 0.500 0.500
Tl 1d 0.500 0.000 0.000
Tl 1e 0.500 0.500 0.000
Tl 1b 0.000 0.000 0.500
F 2i 0.051 0.905 0.679
F 2i 0.297 0.582 0.558
F 2i 0.552 0.095 0.821
F 2i 0.357 0.489 0.829
F 2i 0.797 0.418 0.942
F 2i 0.196 0.926 0.949
F 2i 0.855 0.512 0.671
F 2i 0.126 0.245 0.558
F 2i 0.695 0.074 0.551
F 2i 0.628 0.755 0.943
K has 7 F at 2.61–2.73 Å; Rb has 7 F at 2.70–3.18 Å; Tl has 6 F at 2.09–2.26 Å.

The lowest states of the two searches for Cs2KTlCl6, in the potential:
group  atoms  Å³/atom  meV/atom
P-1       60    30.99       0.0
P1        60    31.16       1.9
P1        40    31.09       4.4
P1        60    31.21       4.5
P1        60    31.21       4.8
P-1       40    31.03       5.0
P-1       40    31.16       5.2
P-1       40    31.16       5.2
P1        40    31.04       5.9
P-1       60    31.42       6.4
P-1       60    31.42       6.4
P1        40    31.07       6.5

The lowest of them:
P-1; a 12.894, b 13.147, c 13.398, α 99.7, β 101.8, γ 118.5
Cs 2i 0.684 0.523 0.644
Cs 2i 0.925 0.429 0.127
Cs 2i 0.965 0.818 0.355
Cs 2i 0.543 0.687 0.116
Cs 2i 0.205 0.068 0.140
Cs 2i 0.372 0.873 0.571
K 2i 0.306 0.807 0.196
K 2i 0.865 0.106 0.235
K 2i 0.645 0.417 0.283
Tl 2i 0.825 0.669 0.998
Tl 1g 0.000 0.500 0.500
Tl 2i 0.678 0.830 0.502
Tl 1d 0.500 0.000 0.000
Cl 2i 0.456 0.299 0.395
Cl 2i 0.126 0.135 0.372
Cl 2i 0.221 0.543 0.112
Cl 2i 0.118 0.617 0.382
Cl 2i 0.724 0.557 0.124
Cl 2i 0.828 0.321 0.325
Cl 2i 0.862 0.873 0.108
Cl 2i 0.034 0.722 0.120
Cl 2i 0.122 0.399 0.511
Cl 2i 0.804 0.971 0.404
Cl 2i 0.268 0.875 0.987
Cl 2i 0.636 0.644 0.367
Cl 2i 0.934 0.762 0.868
Cl 2i 0.618 0.619 0.878
Cl 2i 0.705 0.019 0.633
Cl 2i 0.432 0.036 0.821
Cl 2i 0.523 0.203 0.623
Cl 2i 0.494 0.813 0.905
Cs has 9 to 11 Cl at 3.36–4.11 Å; K has 6 or 7 Cl at 3.00–3.40 Å; Tl has 6 Cl at 2.50–2.65 Å.

The lowest states of the two searches for Cs2TlAuCl6, in the potential:
group  atoms  Å³/atom  meV/atom
P-1       40    30.88       0.0
P-1       40    30.88       0.0
P1        60    30.99       3.1
P1        60    30.99       3.1
P-1       40    31.09       3.2
P-1       40    31.09       3.2
P-1       40    31.34       4.5
P-1       20    31.12       5.1
P-1       20    31.13       5.1
P-1       40    30.83       6.0
P-1       40    30.83       6.0
P1        40    31.03       6.5

The lowest of them:
P-1; a 7.492, b 13.182, c 13.217, α 108.5, β 92.2, γ 92.3
Cs 2i 0.458 0.147 0.907
Cs 2i 0.001 0.867 0.637
Cs 2i 0.456 0.406 0.646
Cs 2i 0.000 0.621 0.880
Tl 1e 0.500 0.500 0.000
Tl 2i 0.922 0.215 0.714
Tl 1f 0.500 0.000 0.500
Au 1g 0.000 0.500 0.500
Au 2i 0.500 0.760 0.741
Au 1a 0.000 0.000 0.000
Cl 2i 0.735 0.349 0.359
Cl 2i 0.224 0.097 0.595
Cl 2i 0.266 0.140 0.150
Cl 2i 0.724 0.380 0.880
Cl 2i 0.501 0.617 0.882
Cl 2i 0.984 0.413 0.625
Cl 2i 0.645 0.016 0.681
Cl 2i 0.987 0.123 0.910
Cl 2i 0.649 0.181 0.516
Cl 2i 0.301 0.348 0.366
Cl 2i 0.237 0.381 0.881
Cl 2i 0.699 0.134 0.150
Cs has 8 to 12 Cl at 3.33–4.02 Å (uncounted ones from 4.09); Tl has 6 or 7 Cl at 2.52–3.37 Å; Au has 2 or 4 Cl at 2.29–2.30 Å.
